# A search for the whole electrode reaction for F1-8: Cs3MgZnNiF9

Its self-consistent runs, the preliminary ones and those for corrections included. Energies and band edges depend on the cutoff and k-points, and different programs and functionals share no zero
| Program | Functional | Cutoff (eV) | Cell | Å³/atom | k-points | Energy (eV) | Pressure (GPa) | Largest force (eV/Å) |
| --- | --- | --- | --- | --- | --- | --- | --- | --- |
| VASP | r2scan+rvv10 (spin) | 500 | Mg2F4 | 10.788 | 20 | −42.61829 |  | 0.0567 |
| VASP | r2scan+rvv10 | 600 | Mg2F4 | 10.663 | 16 | −42.62235 | −0.072 | 0.0026 |
| VASP | r2scan+rvv10 | 600 | Mg2F4 | 10.663 | 63 | −42.62247 | −0.071 | 0.0030 |
| VASP | r2scan+rvv10 (spin) | 500 | Cs8Mg6F20 | 17.895 | 6 | −409.44500 |  | 0.1257 |
| VASP | r2scan+rvv10 | 600 | Cs8Mg6F20 | 17.417 | 6 | −409.43666 | 0.024 | 0.0056 |
| VASP | r2scan+rvv10 | 600 | Cs8Mg6F20 | 17.417 | 15 | −409.44080 | 0.031 | 0.0056 |
| VASP | r2scan+rvv10 (spin) | 500 | Cs2Ni2F6 | 17.634 | 9 | −120.29182 |  | 0.0283 |
| VASP | r2scan+rvv10 (spin) | 600 | Cs2Ni2F6 | 16.860 | 6 | −120.33778 | 0.087 | 0.0014 |
| VASP | r2scan+rvv10 | 500 | Cs2Ni2F6 | 16.860 | 9 | −116.00365 |  | 0.0495 |
| VASP | r2scan+rvv10 (spin) | 500 | Cs2Ni2F6 | 16.860 | 9 | −120.31412 |  | 0.0164 |
| VASP | r2scan+rvv10 (spin) | 500 | Cs2Ni2F6 | 16.860 | 9 | −120.29756 |  | 0.0174 |
| VASP | r2scan+rvv10 (spin) | 500 | Cs4Ni4F12 | 16.860 | 12 | −240.60492 |  | 0.0279 |
| VASP | r2scan+rvv10 (spin) | 500 | Cs2Ni2F6 | 16.860 | 12 | −120.31647 |  | 0.0155 |
| VASP | r2scan+rvv10 (spin) | 600 | Cs2Ni2F6 | 16.860 | 20 | −120.33827 | 0.107 | 0.0018 |
| VASP | r2scan+rvv10 (spin) | 500 | Cs3Zn3F9 | 16.471 | 5 | −172.07350 |  | 0.0624 |
| VASP | r2scan+rvv10 | 600 | Cs3Zn3F9 | 16.168 | 4 | −172.04168 | 0.020 | 0.0035 |
| VASP | r2scan+rvv10 | 600 | Cs3Zn3F9 | 16.168 | 16 | −172.04210 | 0.034 | 0.0036 |
| VASP | r2scan+rvv10 (spin) | 500 | Li1F1 | 8.176 | 20 | −13.27824 |  | 0.0000 |
| VASP | r2scan+rvv10 | 600 | Li1F1 | 7.865 | 16 | −13.28396 | 0.098 | 0.0000 |
| VASP | r2scan+rvv10 | 600 | Li1F1 | 7.865 | 56 | −13.28395 | −0.220 | 0.0000 |
| VASP | r2scan+rvv10 (spin) | 500 | Mg2Zn2Ni2 | 14.119 | 18 | −51.06633 |  | 0.0015 |
| VASP | r2scan+rvv10 | 600 | Mg2Zn2Ni2 | 13.990 | 25 | −51.26854 | 0.085 | 0.0029 |
| VASP | r2scan+rvv10 (spin) | 500 | Mg2Zn2Ni2 | 13.990 | 64 | −51.21970 |  | 0.0081 |
| VASP | r2scan+rvv10 | 500 | Mg2Zn2Ni2 | 13.990 | 64 | −51.21969 |  | 0.0082 |
| VASP | r2scan+rvv10 | 600 | Mg2Zn2Ni2 | 13.990 | 95 | −51.27856 | 0.038 | 0.0078 |
| VASP | r2scan+rvv10 (spin) | 500 | Cs1 | 122.477 | 7 | −26.31338 |  | 0.0000 |
| VASP | r2scan+rvv10 | 600 | Cs1 | 118.096 | 16 | −26.23543 | −0.000 | 0.0000 |
| VASP | r2scan+rvv10 | 600 | Cs1 | 118.096 | 47 | −26.24670 | −0.007 | 0.0000 |
